# More states and competing phases in DFT: LiLaYGe3Se9Cl

DFT here is VASP in r²SCAN+rVV10.

S843, as DFT relaxed it:
P1; a 7.007, b 7.713, c 9.296, α 65.6, β 69.3, γ 74.7
Li 0.729 0.871 0.134
La 0.021 0.167 0.399
Y 0.424 0.598 0.732
Ge 0.878 0.709 0.772
Ge 0.563 0.326 0.139
Ge 0.190 0.569 0.428
Se 0.023 0.602 0.242
Se 0.089 0.423 0.731
Se 0.558 0.669 0.988
Se 0.377 0.805 0.390
Se 0.355 0.250 0.035
Se 0.074 0.895 0.789
Se 0.737 0.857 0.551
Se 0.884 0.149 0.125
Se 0.415 0.271 0.427
Cl 0.698 0.329 0.635
Li has 4 Se at 2.61–3.11 Å; La has 8 Se/Cl at 2.96–3.45 Å; Y has 7 Se/Cl at 2.65–3.12 Å; Ge has 4 Se at 2.29–2.46 Å.

The relaxation of S843 on the coarser k-mesh, printed by the script:
step   energy/eV  volume/Å³  force/(eV/Å)  pressure/GPa  cycles
   1  -243.99902    416.411        0.1785          1.09      10
   2  -244.01046    424.791         0.182         0.536      11
   3  -244.02595    424.194        0.0202             0      14
   4  -244.02598    423.696        0.0185         0.017      12

VASP's OSZICAR for S843, on the final 4×4×3 k-mesh:
       N       E                     dE             d eps       ncg     rms          rms(c)
DAV:   1    -0.244066975515E+03   -0.24407E+03   -0.33465E+00  7536   0.135E+01    0.245E+00
DAV:   2    -0.244034711565E+03    0.32264E-01   -0.35589E-01  8568   0.613E+00    0.217E+00
DAV:   3    -0.244032510487E+03    0.22011E-02   -0.52530E-02  8096   0.164E+00    0.150E+00
DAV:   4    -0.244032394221E+03    0.11627E-03   -0.11085E-02  8544   0.903E-01    0.482E-01
DAV:   5    -0.244032589877E+03   -0.19566E-03   -0.36533E-03  8088   0.410E-01    0.127E-01
DAV:   6    -0.244032565166E+03    0.24710E-04   -0.45070E-04  8008   0.131E-01    0.149E-01
DAV:   7    -0.244032559852E+03    0.53142E-05   -0.10449E-04  6256   0.485E-02    0.769E-02
DAV:   8    -0.244032547291E+03    0.12561E-04   -0.94805E-06  4456   0.550E-02    0.307E-02
DAV:   9    -0.244032543637E+03    0.36541E-05   -0.14361E-05  4720   0.340E-02
   1 F= -.24403254E+03 E0= -.24403254E+03  d E =-.123035E-25

S437, as DFT relaxed it:
P1; a 11.983, b 11.993, c 15.538, α 90.0, β 90.0, γ 118.6
Li 0.147 0.037 0.371
Li 0.151 0.036 0.119
Li 0.145 0.034 0.871
Li 0.148 0.034 0.621
La 0.310 0.656 0.245
La 0.637 0.325 0.997
La 0.637 0.326 0.493
La 0.637 0.326 0.745
Y 0.299 0.647 0.992
Y 0.638 0.323 0.245
Y 0.299 0.647 0.498
Y 0.296 0.647 0.745
Ge 0.986 0.469 0.121
Ge 0.986 0.469 0.369
Ge 0.455 0.999 0.120
Ge 0.455 0.999 0.371
Ge 0.519 0.534 0.119
Ge 0.518 0.534 0.372
Ge 0.986 0.466 0.620
Ge 0.986 0.466 0.869
Ge 0.456 0.997 0.620
Ge 0.456 0.997 0.870
Ge 0.518 0.534 0.620
Ge 0.518 0.533 0.870
Se 0.582 0.004 0.245
Se 0.002 0.600 0.994
Se 0.399 0.404 0.995
Se 0.390 0.419 0.245
Se 0.010 0.607 0.245
Se 0.592 0.026 0.996
Se 0.800 0.276 0.364
Se 0.800 0.276 0.127
Se 0.165 0.443 0.375
Se 0.165 0.443 0.115
Se 0.518 0.726 0.381
Se 0.518 0.726 0.109
Se 0.713 0.537 0.362
Se 0.713 0.537 0.128
Se 0.428 0.179 0.363
Se 0.428 0.179 0.127
Se 0.260 0.817 0.379
Se 0.260 0.817 0.111
Se 0.592 0.023 0.745
Se 0.002 0.600 0.496
Se 0.399 0.404 0.495
Se 0.401 0.403 0.745
Se 0.003 0.601 0.745
Se 0.592 0.026 0.495
Se 0.803 0.273 0.871
Se 0.803 0.273 0.619
Se 0.168 0.444 0.869
Se 0.168 0.445 0.621
Se 0.504 0.720 0.867
Se 0.504 0.720 0.623
Se 0.716 0.548 0.872
Se 0.718 0.549 0.619
Se 0.420 0.172 0.871
Se 0.420 0.172 0.619
Se 0.262 0.811 0.869
Se 0.262 0.811 0.621
Cl 0.074 0.946 0.245
Cl 0.110 0.100 0.996
Cl 0.070 0.943 0.746
Cl 0.109 0.099 0.496
Li has 2 Cl at 2.20–2.22 Å; La has 8 Se at 3.03–3.41 Å; Y has 6 or 7 Se at 2.89–3.32 Å; Ge has 4 Se at 2.31–2.47 Å.

The relaxation of S437 on the coarser k-mesh, printed by the script:
step   energy/eV  volume/Å³  force/(eV/Å)  pressure/GPa  cycles
   1   -975.4864   1931.134        0.1337         0.908      17
   2  -975.49892   1969.986        0.2008         0.621      25
   3  -975.62752     1965.6        0.0964         0.319      20
   4  -975.68975   1954.808         0.075         0.216      18
   5  -975.71876     1953.1        0.1117         0.124      18
   6  -975.73493   1960.159         0.071         -0.02      15
   7   -975.7354   1966.033        0.0944        -0.037      14
   8  -975.74196   1966.184        0.0505         0.001      17
   9  -975.74053   1959.625        0.0639         0.104      15
  10   -975.7434    1961.05        0.0398         0.095      13

VASP's OSZICAR for S437, on the final 2×2×2 k-mesh:
       N       E                     dE             d eps       ncg     rms          rms(c)
DAV:   1    -0.976187714124E+03   -0.97619E+03   -0.14019E+01  8416   0.171E+01    0.417E+00
DAV:   2    -0.975996390867E+03    0.19132E+00   -0.20049E+00 10168   0.862E+00    0.468E+00
DAV:   3    -0.975987476803E+03    0.89141E-02   -0.34147E-01  9976   0.236E+00    0.402E+00
DAV:   4    -0.975971435073E+03    0.16042E-01   -0.93250E-02 10248   0.140E+00    0.178E+00
DAV:   5    -0.975968492373E+03    0.29427E-02   -0.90728E-02 10120   0.110E+00    0.349E-01
DAV:   6    -0.975970156212E+03   -0.16638E-02   -0.19976E-02 10200   0.630E-01    0.659E-01
DAV:   7    -0.975970487747E+03   -0.33153E-03   -0.29917E-03 10376   0.201E-01    0.698E-01
DAV:   8    -0.975970563143E+03   -0.75396E-04   -0.74862E-04  9576   0.986E-02    0.726E-01
DAV:   9    -0.975970696680E+03   -0.13354E-03   -0.71331E-04  8216   0.159E-01    0.251E-01
DAV:  10    -0.975970696081E+03    0.59907E-06   -0.29038E-04  7232   0.116E-01    0.284E-01
DAV:  11    -0.975970728177E+03   -0.32096E-04   -0.26755E-04  6248   0.672E-02    0.237E-01
DAV:  12    -0.975970716572E+03    0.11604E-04   -0.41599E-05  4736   0.523E-02
   1 F= -.97597072E+03 E0= -.97597072E+03  d E =-.147436E-19

S512, as DFT relaxed it:
Pm; a 11.993, b 7.759, c 12.026, α 90.0, β 118.3, γ 90.0
Li 2c 0.855 0.248 0.957
La 1a 0.365 0.000 0.679
La 1b 0.365 0.500 0.679
Y 1b 0.703 0.500 0.356
Y 1a 0.702 0.000 0.358
Ge 2c 0.480 0.751 0.469
Ge 2c 0.013 0.749 0.536
Ge 2c 0.545 0.750 0.006
Se 2c 0.283 0.750 0.457
Se 2c 0.196 0.750 0.729
Se 2c 0.582 0.750 0.832
Se 2c 0.831 0.251 0.558
Se 2c 0.737 0.248 0.192
Se 2c 0.496 0.251 0.284
Se 1a 0.601 0.000 0.596
Se 1a 0.993 0.000 0.402
Se 1a 0.408 0.000 0.978
Se 1b 0.599 0.500 0.597
Se 1b 0.993 0.500 0.400
Se 1b 0.409 0.500 0.980
Cl 1a 0.896 0.000 0.894
Cl 1b 0.922 0.500 0.050
Li has 2 Cl at 2.21 Å; La has 8 Se at 3.06–3.42 Å; Y has 7 Se at 2.90–3.27 Å; Ge has 4 Se at 2.31–2.47 Å.

The relaxation of S512 on the coarser k-mesh, printed by the script:
step   energy/eV  volume/Å³  force/(eV/Å)  pressure/GPa  cycles
   1  -487.70921    965.302        0.1392         0.913      13
   2  -487.72155    984.722        0.1348         0.577      28
   3  -487.78419    983.143        0.0896         0.304      16
   4  -487.81419    982.092        0.0639          0.18      17
   5  -487.83139    982.484        0.0558         0.043      14
   6  -487.83368    984.665         0.022        -0.029      14
   7  -487.83445    986.121        0.0339        -0.044      15
   8  -487.83485     985.09        0.0168        -0.034      17

VASP's OSZICAR for S512, on the final 3×2×2 k-mesh:
       N       E                     dE             d eps       ncg     rms          rms(c)
DAV:   1    -0.488006754252E+03   -0.48801E+03   -0.68527E+00  4296   0.163E+01    0.290E+00
DAV:   2    -0.487945495452E+03    0.61259E-01   -0.91909E-01  5136   0.769E+00    0.285E+00
DAV:   3    -0.487946090262E+03   -0.59481E-03   -0.19652E-01  5048   0.196E+00    0.206E+00
DAV:   4    -0.487944072234E+03    0.20180E-02   -0.33282E-02  5136   0.114E+00    0.112E+00
DAV:   5    -0.487945632179E+03   -0.15599E-02   -0.19523E-02  5200   0.682E-01    0.264E-01
DAV:   6    -0.487945934571E+03   -0.30239E-03   -0.38616E-03  5200   0.350E-01    0.213E-01
DAV:   7    -0.487946001658E+03   -0.67087E-04   -0.55808E-04  5248   0.124E-01    0.148E-01
DAV:   8    -0.487946009937E+03   -0.82790E-05   -0.10866E-04  4304   0.752E-02    0.942E-02
DAV:   9    -0.487946019387E+03   -0.94499E-05   -0.73198E-05  3296   0.490E-02
   1 F= -.48794602E+03 E0= -.48794602E+03  d E =-.103846E-36

S1913, as DFT relaxed it:
P3; a 9.128, b 9.128, c 11.338, α 90.0, β 90.0, γ 120.0
Li 1a 0.000 0.000 0.643
Li 1c 0.667 0.333 0.147
La 1b 0.333 0.667 0.007
La 1c 0.667 0.333 0.784
Y 1b 0.333 0.667 0.506
Y 1a 0.000 0.000 0.285
Ge 3d 0.922 0.740 0.952
Ge 3d 0.849 0.252 0.452
Se 3d 0.501 0.440 0.994
Se 3d 0.278 0.104 0.763
Se 3d 0.490 0.415 0.559
Se 3d 0.165 0.892 0.491
Se 3d 0.780 0.158 0.261
Se 3d 0.078 0.253 0.066
Cl 1b 0.333 0.667 0.744
Cl 1b 0.333 0.667 0.269
Li has 6 Se at 2.61–2.78 Å; La has 8 or 9 Se/Cl at 2.96–3.36 Å; Y has 8 or 9 Se/Cl at 2.69–3.31 Å; Ge has 4 Se at 2.29–2.46 Å.

The relaxation of S1913 on the coarser k-mesh, printed by the script:
step   energy/eV  volume/Å³  force/(eV/Å)  pressure/GPa  cycles
   1  -485.91519    798.598        0.1673         1.313      10
   2  -485.97512    814.675        0.1666         0.492      15
   3  -485.99675    818.099        0.0235         0.032      12

VASP's OSZICAR for S1913, on the final 3×3×2 k-mesh:
       N       E                     dE             d eps       ncg     rms          rms(c)
DAV:   1    -0.486224804532E+03   -0.48622E+03   -0.72845E+00  3176   0.160E+01    0.327E+00
DAV:   2    -0.486145896629E+03    0.78908E-01   -0.89781E-01  3848   0.750E+00    0.260E+00
DAV:   3    -0.486135181064E+03    0.10716E-01   -0.16883E-01  3888   0.222E+00    0.180E+00
DAV:   4    -0.486135058563E+03    0.12250E-03   -0.36713E-02  3912   0.118E+00    0.839E-01
DAV:   5    -0.486136980684E+03   -0.19221E-02   -0.14806E-02  3912   0.614E-01    0.305E-01
DAV:   6    -0.486137149572E+03   -0.16889E-03   -0.29795E-03  3936   0.321E-01    0.192E-01
DAV:   7    -0.486137218548E+03   -0.68976E-04   -0.62436E-04  3920   0.136E-01    0.620E-02
DAV:   8    -0.486137232890E+03   -0.14342E-04   -0.14635E-04  3352   0.791E-02    0.319E-02
DAV:   9    -0.486137236320E+03   -0.34296E-05   -0.27139E-05  1944   0.404E-02
   1 F= -.48613724E+03 E0= -.48613724E+03  d E =-.706690E-12

S1989, as DFT relaxed it:
P1; a 3.870, b 7.941, c 12.268, α 91.8, β 90.5, γ 91.1
Li 0.524 0.562 0.185
La 0.493 0.441 0.845
Y 0.517 0.917 0.696
Ge 0.993 0.982 0.009
Ge 0.053 0.495 0.445
Ge 0.496 0.063 0.265
Se 0.043 0.031 0.526
Se 0.992 0.854 0.194
Se 0.996 0.144 0.814
Se 0.015 0.375 0.273
Se 0.001 0.651 0.719
Se 0.562 0.690 0.464
Se 0.329 0.293 0.561
Se 0.495 0.180 0.072
Se 0.493 0.816 0.922
Cl 0.997 0.504 0.010
Li has 6 Se/Cl at 2.67–3.13 Å; La has 8 Se/Cl at 2.83–3.52 Å; Y has 8 Se at 2.87–3.33 Å; Ge has 3 to 6 Se at 2.30–2.76 Å; Se–Se contacts of 2.37 Å.

The relaxation of S1989 on the coarser k-mesh, printed by the script:
step   energy/eV  volume/Å³  force/(eV/Å)  pressure/GPa  cycles
   1  -242.85936    366.707        0.1922         1.458      12
   2  -242.87852    374.078        0.1906          0.87      12
   3  -242.90267    377.344         0.118         0.068      13
   4  -242.90377    377.104        0.0884        -0.022      12
   5  -242.90616    376.511        0.0747         0.037      14
   6  -242.90798    376.453         0.028         0.065      10
   7  -242.90881    376.654        0.0105         0.211      11
   8  -242.90464     379.41        0.0513        -0.222      14
   9  -242.90875    377.719        0.0106        -0.123      10
  10  -242.90869    377.391         0.028        -0.049      15
  11  -242.90916    376.767         0.016         0.011      13

VASP's OSZICAR for S1989, on the final 6×3×2 k-mesh:
       N       E                     dE             d eps       ncg     rms          rms(c)
DAV:   1    -0.242967541923E+03   -0.24297E+03   -0.36269E+00  5720   0.141E+01    0.232E+00
DAV:   2    -0.242922796204E+03    0.44746E-01   -0.38285E-01  6536   0.615E+00    0.222E+00
DAV:   3    -0.242919310588E+03    0.34856E-02   -0.53559E-02  6144   0.142E+00    0.147E+00
DAV:   4    -0.242917027129E+03    0.22835E-02   -0.14415E-02  6336   0.106E+00    0.561E-01
DAV:   5    -0.242917456603E+03   -0.42947E-03   -0.79327E-03  6096   0.434E-01    0.171E-01
DAV:   6    -0.242917405956E+03    0.50647E-04   -0.83845E-04  5712   0.158E-01    0.189E-01
DAV:   7    -0.242917318999E+03    0.86957E-04   -0.28201E-04  5248   0.742E-02    0.108E-01
DAV:   8    -0.242917264331E+03    0.54668E-04   -0.12669E-04  5424   0.729E-02    0.351E-02
DAV:   9    -0.242917253941E+03    0.10389E-04   -0.64894E-06  3120   0.254E-02    0.223E-02
DAV:  10    -0.242917250969E+03    0.29727E-05   -0.16848E-05  3752   0.275E-02
   1 F= -.24291725E+03 E0= -.24291725E+03  d E =-.681925E-07

LiLaCl4, as DFT relaxed it:
I41/a (origin choice 1); a 6.552, b 6.552, c 13.626, α 90.0, β 90.0, γ 90.0
Li 4a 0.000 0.500 0.250
La 4b 0.000 0.000 0.500
Cl 16f 0.774 0.835 0.668
Li has 4 Cl at 2.37 Å; La has 8 Cl at 2.87–2.94 Å.

The relaxation of LiLaCl4 on the coarser k-mesh, printed by the script:
step   energy/eV  volume/Å³  force/(eV/Å)  pressure/GPa  cycles
   1  -143.51626    300.637        0.0379        -1.003      10
   2  -143.54008    294.663        0.0327        -0.244      13
   3  -143.54657    292.491        0.0019         0.078      16

VASP's OSZICAR for LiLaCl4, on the final 4×4×4 k-mesh:
       N       E                     dE             d eps       ncg     rms          rms(c)
DAV:   1    -0.143619162551E+03   -0.14362E+03   -0.36180E+00  2976   0.233E+01    0.321E+00
DAV:   2    -0.143558357582E+03    0.60805E-01   -0.34111E-01  3024   0.764E+00    0.235E+00
DAV:   3    -0.143543567081E+03    0.14791E-01   -0.10233E-01  3128   0.387E+00    0.148E+00
DAV:   4    -0.143545444069E+03   -0.18770E-02   -0.31560E-02  3072   0.220E+00    0.884E-01
DAV:   5    -0.143546041237E+03   -0.59717E-03   -0.26224E-03  3040   0.689E-01    0.709E-01
DAV:   6    -0.143546283220E+03   -0.24198E-03   -0.89171E-04  3296   0.364E-01    0.343E-01
DAV:   7    -0.143546386351E+03   -0.10313E-03   -0.13259E-04  2576   0.168E-01    0.205E-01
DAV:   8    -0.143546448374E+03   -0.62023E-04   -0.17737E-04  2688   0.713E-02    0.308E-02
DAV:   9    -0.143546474062E+03   -0.25688E-04   -0.61751E-06  1816   0.260E-02    0.191E-02
DAV:  10    -0.143546496804E+03   -0.22742E-04   -0.22892E-06  1248   0.399E-02    0.248E-02
DAV:  11    -0.143546492673E+03    0.41307E-05   -0.11621E-06  1056   0.267E-02    0.119E-02
DAV:  12    -0.143546494732E+03   -0.20586E-05   -0.13742E-06  1008   0.231E-02
   1 F= -.14354649E+03 E0= -.14354649E+03  d E =-.415548E-25

Li3YCl6, as DFT relaxed it:
P321; a 11.020, b 11.020, c 6.000, α 90.0, β 90.0, γ 120.0
Li 3f 0.322 0.322 0.500
Li 3e 0.337 0.337 0.000
Li 3e 0.343 0.000 0.000
Y 2d 0.333 0.667 0.503
Y 1a 0.000 0.000 0.000
Cl 6g 0.116 0.232 0.764
Cl 6g 0.440 0.545 0.752
Cl 6g 0.224 0.438 0.257
Li has 6 Cl at 2.49–2.64 Å; Y has 6 Cl at 2.63–2.65 Å.

The relaxation of Li3YCl6 on the coarser k-mesh, printed by the script:
step   energy/eV  volume/Å³  force/(eV/Å)  pressure/GPa  cycles
   1  -269.95858    651.277         0.043        -0.758      10
   2  -270.00416    638.337        0.0451        -0.211      10
   3  -270.01299    631.053        0.0264         0.125      10

VASP's OSZICAR for Li3YCl6, on the final 4×3×3 k-mesh:
       N       E                     dE             d eps       ncg     rms          rms(c)
DAV:   1    -0.270012355220E+03   -0.27001E+03   -0.49360E+00  2664   0.924E+00    0.451E+00
DAV:   2    -0.270012378683E+03   -0.23462E-04   -0.16348E-01  3776   0.165E+00    0.283E+00
DAV:   3    -0.270018141719E+03   -0.57630E-02   -0.41600E-02  2968   0.978E-01    0.109E+00
DAV:   4    -0.270018313394E+03   -0.17167E-03   -0.52386E-03  3416   0.276E-01    0.840E-01
DAV:   5    -0.270018255429E+03    0.57965E-04   -0.25653E-03  3128   0.192E-01    0.385E-01
DAV:   6    -0.270018099601E+03    0.15583E-03   -0.62964E-04  3040   0.923E-02    0.865E-02
DAV:   7    -0.270018099613E+03   -0.12024E-07   -0.91899E-05  3408   0.284E-02    0.348E-02
DAV:   8    -0.270018083042E+03    0.16571E-04   -0.78381E-06  2048   0.137E-02    0.153E-02
DAV:   9    -0.270018087570E+03   -0.45285E-05   -0.16756E-06  1736   0.800E-03
   1 F= -.27001809E+03 E0= -.27001809E+03  d E =-.394877E-41

YSeCl, as DFT relaxed it:
Pmmn (origin choice 1); a 4.049, b 5.601, c 7.581, α 90.0, β 90.0, γ 90.0
Y 2b 0.000 0.500 0.842
Se 2a 0.500 0.500 0.110
Cl 2a 0.500 0.500 0.614
Y has 6 Se/Cl at 2.66–2.87 Å.

The relaxation of YSeCl on the coarser k-mesh, printed by the script:
step  energy/eV  volume/Å³  force/(eV/Å)  pressure/GPa  cycles
   1  -94.34745    177.657        0.0318        -0.661      10
   2  -94.35653    174.117        0.0394        -0.288      11
   3  -94.36014    171.375        0.0072         0.142      11
   4   -94.3603    171.913        0.0016         0.055      12

VASP's OSZICAR for YSeCl, on the final 6×4×3 k-mesh:
       N       E                     dE             d eps       ncg     rms          rms(c)
DAV:   1    -0.943993294489E+02   -0.94399E+02   -0.95300E-01  1992   0.639E+00    0.145E+00
DAV:   2    -0.943774617392E+02    0.21868E-01   -0.57498E-02  2424   0.114E+00    0.972E-01
DAV:   3    -0.943753424019E+02    0.21193E-02   -0.20969E-02  2272   0.646E-01    0.850E-01
DAV:   4    -0.943752798948E+02    0.62507E-04   -0.17430E-03  2416   0.184E-01    0.806E-01
DAV:   5    -0.943752207630E+02    0.59132E-04   -0.69850E-04  2464   0.166E-01    0.314E-01
DAV:   6    -0.943750415161E+02    0.17925E-03   -0.42807E-04  2264   0.774E-02    0.189E-01
DAV:   7    -0.943750417121E+02   -0.19599E-06   -0.34851E-05  2368   0.245E-02    0.144E-01
DAV:   8    -0.943750385449E+02    0.31672E-05   -0.21045E-05  2464   0.231E-02    0.102E-02
DAV:   9    -0.943750402994E+02   -0.17545E-05   -0.52084E-06  2240   0.108E-02
   1 F= -.94375040E+02 E0= -.94375040E+02  d E =-.240228E-13

LiYCl4, as DFT relaxed it:
I41/a (origin choice 1); a 6.388, b 6.388, c 13.039, α 90.0, β 90.0, γ 90.0
Li 4a 0.000 0.500 0.250
Y 4b 0.000 0.000 0.500
Cl 16f 0.783 0.829 0.670
Li has 4 Cl at 2.35 Å; Y has 8 Cl at 2.72–2.84 Å.

The relaxation of LiYCl4 on the coarser k-mesh, printed by the script:
step   energy/eV  volume/Å³  force/(eV/Å)  pressure/GPa  cycles
   1  -124.02185    270.263        0.0269        -0.585      12
   2  -124.02961    264.893        0.0348         0.276      11
   3  -124.03082    266.048        0.0035         0.042      12

VASP's OSZICAR for LiYCl4, on the final 4×4×4 k-mesh:
       N       E                     dE             d eps       ncg     rms          rms(c)
DAV:   1    -0.124053272779E+03   -0.12405E+03   -0.20218E+00  1700   0.850E+00    0.264E+00
DAV:   2    -0.124031889638E+03    0.21383E-01   -0.78614E-02  2048   0.143E+00    0.156E+00
DAV:   3    -0.124029970751E+03    0.19189E-02   -0.30609E-02  1956   0.855E-01    0.918E-01
DAV:   4    -0.124030132430E+03   -0.16168E-03   -0.34378E-03  2120   0.275E-01    0.861E-01
DAV:   5    -0.124030532362E+03   -0.39993E-03   -0.10015E-03  2120   0.166E-01    0.148E-01
DAV:   6    -0.124030866372E+03   -0.33401E-03   -0.32548E-04  2384   0.889E-02    0.217E-01
DAV:   7    -0.124030886325E+03   -0.19954E-04   -0.13771E-05  2016   0.172E-02    0.136E-01
DAV:   8    -0.124030987867E+03   -0.10154E-03   -0.41685E-05  2336   0.328E-02    0.139E-02
DAV:   9    -0.124031007032E+03   -0.19165E-04   -0.37213E-06  1280   0.863E-03    0.344E-02
DAV:  10    -0.124031014389E+03   -0.73570E-05   -0.90742E-07  1080   0.548E-03    0.204E-02
DAV:  11    -0.124031023100E+03   -0.87109E-05   -0.13192E-06  1056   0.618E-03    0.365E-03
DAV:  12    -0.124031022022E+03    0.10775E-05   -0.32244E-07  1016   0.354E-03
   1 F= -.12403102E+03 E0= -.12403102E+03  d E =-.539356E-38

LiGeSe2, as DFT relaxed it:
P-1; a 6.750, b 8.656, c 10.592, α 74.9, β 76.5, γ 69.5
Li 1a 0.000 0.000 0.000
Li 2i 0.029 0.685 0.323
Li 1f 0.500 0.000 0.500
Li 2i 0.512 0.352 0.188
Ge 2i 0.568 0.617 0.448
Ge 2i 0.554 0.741 0.094
Ge 2i 0.458 0.972 0.206
Se 2i 0.255 0.857 0.406
Se 2i 0.778 0.529 0.244
Se 2i 0.802 0.786 0.895
Se 2i 0.749 0.017 0.250
Se 2i 0.765 0.666 0.575
Se 2i 0.266 0.669 0.076
Li has 6 Se at 2.74–3.16 Å; Ge has 3 Se at 2.30–2.44 Å.

The relaxation of LiGeSe2 on the coarser k-mesh, printed by the script:
step   energy/eV  volume/Å³  force/(eV/Å)  pressure/GPa  cycles
   1  -292.59562    568.511        0.1093         -0.54      13
   2  -292.62523     557.21         0.114        -0.073      10
   3  -292.63364    552.545        0.0236         0.068      12

VASP's OSZICAR for LiGeSe2, on the final 4×3×3 k-mesh:
       N       E                     dE             d eps       ncg     rms          rms(c)
DAV:   1    -0.292661162630E+03   -0.29266E+03   -0.43631E+00  5336   0.153E+01    0.344E+00
DAV:   2    -0.292662309758E+03   -0.11471E-02   -0.40579E-01  6864   0.813E+00    0.215E+00
DAV:   3    -0.292663679260E+03   -0.13695E-02   -0.12689E-01  7096   0.399E+00    0.780E-01
DAV:   4    -0.292667554041E+03   -0.38748E-02   -0.41355E-02  7104   0.258E+00    0.449E-01
DAV:   5    -0.292667340587E+03    0.21345E-03   -0.66302E-03  7568   0.883E-01    0.441E-01
DAV:   6    -0.292667252289E+03    0.88297E-04   -0.14058E-03  7688   0.235E-01    0.294E-01
DAV:   7    -0.292666714408E+03    0.53788E-03   -0.84173E-04  6320   0.391E-01    0.184E-01
DAV:   8    -0.292666788232E+03   -0.73824E-04   -0.17610E-04  6112   0.184E-01    0.835E-02
DAV:   9    -0.292666795600E+03   -0.73688E-05   -0.51842E-05  4984   0.408E-02    0.777E-02
DAV:  10    -0.292666795871E+03   -0.27104E-06   -0.15557E-06  2888   0.903E-03
   1 F= -.29266680E+03 E0= -.29266680E+03  d E =-.645105E-44
